# Powder patterns and thermal motion: Cr2Se2O7, polymorph S5

DFT here is VASP in r²SCAN+rVV10.

The nominal charges in Cr2Se2O7 are Cr +3, Se +4 and O -2.

Conventional cell of polymorph S5 at 300 K, from DFT's static cell and the learned potential's expansion by zero-point and thermal motion together
| Space group | a (Å) | b | c | α (°) | β | γ |
| --- | --- | --- | --- | --- | --- | --- |
| P2_1/m | 4.621 | 5.830 | 10.205 | 90.0 | 92.0 | 90.0 |

Its highest X-ray peaks from 2θ = 3.1° to 70°, simulated for a wavelength of 1.5406 Å and lines 0.12° wide, each given by the reflection that adds the most at its top, and how far the learned potential's own cell would shift that
| h k l | d (Å) | 2θ (°) | Peak's height (highest = 100) | Shift in 2θ (°) |
| --- | --- | --- | --- | --- |
| 0 1 2 | 3.838 | 23.16 | 50 | −0.03 |
| 1 0 −2 | 3.485 | 25.54 | 27 | −0.02 |
| 1 1 1 | 3.382 | 26.33 | 100 | 0.00 |
| 1 1 −2 | 2.991 | 29.84 | 46 | 0.00 |
| 1 0 3 | 2.692 | 33.25 | 47 | −0.12 |
| 1 1 −3 | 2.513 | 35.70 | 24 | −0.03 |

Mean square displacements in S5 at 300 K, in the learned potential (Å²)
| O | Cr | Se |
| --- | --- | --- |
| 0.0102 | 0.0053 | 0.0067 |

Limits and warnings
Texture, absorption, anomalous scattering and diffuse scattering are left out.
The neutron pattern is the nuclei's alone, with no magnetic lines.
No separate long-range electric term is added to the phonons, so the splitting of longitudinal from transverse optical modes is missing at Γ and rough near it.
